# Local structure and the atoms' vibrations: Rb3Li2Tl2Ag2Sb9O27, polymorph S6

The nominal charges in Rb3Li2Tl2Ag2Sb9O27 are Rb +1, Li +1, Tl +1, Ag +1, Sb +5 and O -2.

Local structure and the atoms' vibrations of polymorph S6: near contacts, from the learned potential's harmonic phonons
| Pair | Contacts in the primitive cell | Mean length (Å) | Static variance (Å²) | Thermal σ² at 20 K (Å²) | At 300 K | Range of lengths (Å) | Range of σ² at 300 K |
| --- | --- | --- | --- | --- | --- | --- | --- |
| Li–O | 8 | 1.930 | 0.0094 | 0.0073 | 0.0097 | 1.822 to 2.089 | 0.0066 to 0.0149 |
| Rb–Li | 1 | 2.901 | 0.0000 | 0.0067 | 0.0158 | 2.901 to 2.901 | 0.0158 to 0.0158 |
| Li–Ag | 1 | 2.463 | 0.0000 | 0.0056 | 0.0100 | 2.463 to 2.463 | 0.0100 to 0.0100 |
| Rb–O | 18 | 2.908 | 0.0109 | 0.0048 | 0.0167 | 2.720 to 3.118 | 0.0108 to 0.0350 |
| Ag–O | 10 | 2.477 | 0.0283 | 0.0048 | 0.0155 | 2.310 to 2.788 | 0.0087 to 0.0269 |
| Sb–O | 54 | 1.989 | 0.0006 | 0.0021 | 0.0027 | 1.934 to 2.050 | 0.0022 to 0.0034 |
| Tl–O | 14 | 2.853 | 0.0731 | 0.0052 | 0.0242 | 2.526 to 3.350 | 0.0088 to 0.0613 |
| Tl–Ag | 2 | 3.128 | 0.0000 | 0.0055 | 0.0490 | 3.122 to 3.135 | 0.0473 to 0.0507 |

The atoms' vibrations in S6, where β is the reduced partition function ratio for a nominal isotope one unit heavier than the element's mean mass
| Element | Kinetic energy at 300 K (meV) | Mean force constant (N/m) | 1000 ln β per mass unit at 300 K | At 600 K |
| --- | --- | --- | --- | --- |
| Li | 55.38 | 101 | 80.86 | 21.81 |
| O | 55.18 | 234 | 37.33 | 10.17 |
| Rb | 39.40 | 42 | 0.28 | 0.07 |
| Ag | 39.55 | 68 | 0.28 | 0.07 |
| Sb | 44.42 | 588 | 1.78 | 0.47 |
| Tl | 39.08 | 50 | 0.06 | 0.01 |

Limits and warnings
The motion is harmonic, so the peaks are symmetric. These values have no error bar of their own.
With the force constants interpolated between the supercell's own wave vectors, S6 has imaginary modes down to 0.57i THz, which are left out of any sum that meets them. At q = (−1/12, 1/6, 1/12) in the conventional cell's reciprocal axes, interpolation gives 0.57i THz, and a supercell that holds that wave vector gives 0.42 THz. So that mode is an artefact of the interpolation. False softness tends to overstate the atoms' thermal motion, and makes other values that hang on the lowest modes less sure.
For Tl in S6 54% of the rms force isn't harmonic at 300 K, so that element's motion is rough from there.
No separate long-range electric term is added to the phonons, so the splitting of longitudinal from transverse optical modes is missing at Γ and rough near it.
The Rb–O shell has no clear end, as the next distance after 3.118 Å is 3.299 Å.

Wall time and hardware
The phonons, the pair distributions and the neutron spectra together, in the learned potential, for S6 (45 atoms in the cell): 84 s on one H100 and 20 CPU cores, both shared with up to five other calculations.
